# The study of self-trapping for S24: Zn4HI7

Its other runs
| Program | Run | Functional | Cutoff or basis | Atoms | k-mesh | Energy (eV) | Levels round the gap (eV) |
| --- | --- | --- | --- | --- | --- | --- | --- |
| VASP | supercell | pbesol | 300 eV | 48 | one point | −109.85828 | 0.544 0.693 3.921 3.992 |
| VASP | supercell | r2scan+rvv10 | 330 eV | 48 | one point | −859.12525 | 0.333 0.482 4.203 4.279 |
| VASP | neutral supercell distorted for a carrier | pbesol | 300 eV | 48 | one point | −109.23296 | 0.574 0.722 3.161 3.959 |
| VASP | neutral supercell distorted for a carrier | pbesol | 300 eV | 48 | one point | −108.99717 | 0.606 0.709 2.866 3.959 |
| VASP | neutral supercell distorted for a carrier | pbesol | 300 eV | 48 | one point | −109.22616 | 0.575 0.719 3.149 3.959 |
| VASP | neutral supercell distorted for a carrier | r2scan+rvv10 | 330 eV | 48 | one point | −858.16062 | 0.405 0.501 2.912 4.256 |
| VASP | neutral supercell distorted for a carrier | r2scan+rvv10 | 330 eV | 48 | one point | −858.46873 | 0.363 0.508 3.413 4.236 |
| VASP | supercell | pbesol | 300 eV | 48 | one point | −109.85441 | 0.548 0.690 3.923 3.991 |
| VASP | supercell | pbesol | 300 eV | 48 | one point | −109.85807 | 0.544 0.691 3.917 3.987 |
| VASP | neutral supercell distorted for a carrier | pbesol | 300 eV | 48 | one point | −109.36146 | 0.593 0.702 3.574 3.630 |
| VASP | neutral supercell distorted for a carrier | pbesol | 300 eV | 48 | one point | −109.32473 | 0.584 0.713 3.293 3.960 |
| VASP | neutral supercell distorted for a carrier | pbesol | 300 eV | 48 | one point | −109.70621 | 0.566 0.710 3.760 3.827 |
| VASP | neutral supercell distorted for a carrier | pbesol | 300 eV | 48 | one point | −109.39308 | 0.585 0.716 3.255 3.954 |
| VASP | neutral supercell distorted for a carrier | r2scan+rvv10 | 330 eV | 48 | one point | −858.89786 | 0.370 0.504 3.895 3.970 |
